# More states and competing phases in DFT: SrVPo3

DFT here is VASP in r²SCAN+rVV10.

S214, as DFT relaxed it:
P21/c; a 7.169, b 9.577, c 12.478, α 90.0, β 124.8, γ 90.0
Sr 4e 0.843 0.891 0.772
V 4e 0.558 0.874 0.999
Po 4e 0.367 0.479 0.279
Po 4e 0.957 0.709 0.569
Po 4e 0.306 0.842 0.455
Sr has 9 Po at 3.45–3.92 Å; V has 4 Po at 2.58–2.70 Å; V–V contacts of 2.56 Å.

The relaxation of S214 on the coarser k-mesh, printed by the script:
step   energy/eV  volume/Å³  force/(eV/Å)  pressure/GPa  cycles
   1  -859.39973    745.065         0.416        -0.181      20
   2  -859.42585    730.262        0.4747          0.07      16
   3  -859.41002    722.821        0.5968         0.205      16
   4   -859.4818    725.267        0.3405         0.057      16
   5  -859.51458    726.884        0.4211        -0.255      15
   6  -859.53965    722.855        0.2914        -0.361      15
   7   -859.5541    720.949        0.6145        -0.218      15
   8  -859.60266     713.52        0.6045         0.078      15
   9  -859.65112     702.43         0.479           0.3      16
  10  -859.69439    702.161        0.3543         0.116      15
  11  -859.66826    709.413        0.3515        -0.269      15
  12  -859.74434    702.161        0.3396         0.089      18
  13  -859.72207    716.283        0.4184        -0.215      15
  14  -859.65032    701.737        0.7624         0.121      16
  15   -859.6782    701.456        0.5434         0.033      17
  16   -859.6297    705.055        0.7508          0.01      15
  17  -859.65682    705.425          0.69        -0.102      17
  18  -859.74167     704.65        0.4527         -0.11      16
  19  -859.63475    703.889        0.6538         0.111      16
  20  -859.67081    702.494        0.7805          0.15      16
  21  -859.71125    705.712        0.5376        -0.205      16
  22  -859.70865    706.164         0.389        -0.092      15
  23  -859.67886     700.94        0.7226         0.057      16
  24  -859.70994    703.978        0.7799         0.017      17
  25  -859.69804     706.62        0.5761        -0.044      16
  26  -859.69913    702.879         0.627         -0.07      15
  27  -859.75062    704.024        0.4112        -0.047      15
  28  -859.66946    703.295        0.5318        -0.006      16
  29  -859.74651     704.17        0.2825         0.048      16
  30  -859.74753     700.02        0.4208         0.034      16
  31  -859.74575    704.426        0.5447          0.07      15
  32  -859.68768    705.201        0.5601        -0.017      16
  33  -859.63246    699.486        0.9389         0.077      15
  34  -859.73799    702.406        0.4351         0.032      16
  35  -859.73454    702.539        0.5843         0.101      18
  36  -859.73454     706.43        0.4416        -0.083      16
  37  -859.73389    698.641        0.4695         0.132      15
  38  -859.74621    704.382        0.4788         0.028      15
  39  -859.77162    702.945        0.1952         0.011      17
  40  -859.76813    703.054        0.2645         0.003      17
  41  -859.78084    702.539         0.124         0.038      18
  42  -859.78528    703.754        0.1298        -0.012      18
  43  -859.78686    703.449        0.1343        -0.016      24
  44  -859.78682    702.086        0.1463         0.056      23
  45  -859.79011    703.202        0.0915        -0.013      24
  46  -859.79032    702.851        0.0766         0.025      18
  47  -859.79175     702.99        0.0613         0.035      20
  48  -859.79175    703.707        0.0359         0.002      21
  49  -859.79216    703.667        0.0153        -0.024      25
  50  -859.79183     702.96        0.0307         0.043      40
  51  -859.79222    703.156        0.0214         0.027      21
  52  -859.79215    703.373        0.0147          0.01      22

VASP's OSZICAR for S214, on the final 3×3×3 k-mesh:
       N       E                     dE             d eps       ncg     rms          rms(c)
DAV:   1    -0.865273620610E+03   -0.86527E+03   -0.13261E+01  8046   0.446E+01    0.225E+01
DAV:   2    -0.889530393833E+03   -0.24257E+02   -0.28664E+01  8892   0.594E+01    0.566E+01
DAV:   3    -0.858954067529E+03    0.30576E+02   -0.42222E+01  9333   0.867E+01    0.138E+01
DAV:   4    -0.861140158659E+03   -0.21861E+01   -0.15418E+01  9513   0.296E+01    0.110E+01
DAV:   5    -0.859908483408E+03    0.12317E+01   -0.17167E+00  9576   0.131E+01    0.491E+00
DAV:   6    -0.859972493410E+03   -0.64010E-01   -0.76397E-01  9513   0.104E+01    0.483E+00
DAV:   7    -0.859779268321E+03    0.19323E+00   -0.31086E-01  9486   0.614E+00    0.111E+00
DAV:   8    -0.859823139395E+03   -0.43871E-01   -0.10414E-01  9288   0.329E+00    0.188E+00
DAV:   9    -0.859794597965E+03    0.28541E-01   -0.28810E-02  9072   0.256E+00    0.821E-01
DAV:  10    -0.859793469875E+03    0.11281E-02   -0.14211E-02  9513   0.118E+00    0.237E-01
DAV:  11    -0.859794427530E+03   -0.95765E-03   -0.50485E-03  9351   0.576E-01    0.147E-01
DAV:  12    -0.859794513012E+03   -0.85482E-04   -0.78800E-04  8748   0.363E-01    0.735E-02
DAV:  13    -0.859794533504E+03   -0.20492E-04   -0.22886E-04  9108   0.207E-01    0.479E-02
DAV:  14    -0.859794535723E+03   -0.22186E-05   -0.73139E-05  7443   0.117E-01    0.268E-02
DAV:  15    -0.859794532837E+03    0.28860E-05   -0.94003E-06  3888   0.543E-02
   1 F= -.85979453E+03 E0= -.85979453E+03  d E =-.639148E-24

VPo2, as DFT relaxed it:
Pa-3; a 7.002, b 7.002, c 7.002, α 90.0, β 90.0, γ 90.0
V 4a 0.000 0.000 0.000
Po 8c 0.376 0.376 0.376
V has 6 Po at 2.91 Å; Po–Po contacts of 3.00 Å.

The relaxation of VPo2 on the coarser k-mesh, printed by the script:
step   energy/eV  volume/Å³  force/(eV/Å)  pressure/GPa  cycles
   1  -536.96902    343.533        0.2408          0.22      31
   2  -536.96077    350.449        0.0981        -0.982      42
   3  -536.98985     342.75        0.0278          0.01      17
   4  -536.98891    343.275        0.0032        -0.026      17

VASP's OSZICAR for VPo2, on the final 4×4×4 k-mesh:
       N       E                     dE             d eps       ncg     rms          rms(c)
DAV:   1     0.631319794246E+04    0.63132E+04   -0.85166E+04  7196   0.527E+03
DAV:   2     0.173135832461E+04   -0.45818E+04   -0.44116E+04  6768   0.231E+03
DAV:   3    -0.578611302782E+02   -0.17892E+04   -0.17520E+04  8404   0.101E+03
DAV:   4    -0.515918351894E+03   -0.45806E+03   -0.44061E+03 10180   0.584E+02
DAV:   5    -0.591301244702E+03   -0.75383E+02   -0.71995E+02 10208   0.239E+02
DAV:   6    -0.602751938965E+03   -0.11451E+02   -0.10958E+02 10208   0.119E+02    0.337E+01
DAV:   7    -0.527817775266E+03    0.74934E+02   -0.86314E+01  7928   0.972E+01    0.166E+01
DAV:   8    -0.533552722072E+03   -0.57349E+01   -0.22360E+01 10192   0.443E+01    0.171E+01
DAV:   9    -0.536380441393E+03   -0.28277E+01   -0.84177E+00  9944   0.284E+01    0.663E+00
DAV:  10    -0.536656495360E+03   -0.27605E+00   -0.26282E+00  9728   0.108E+01    0.455E+00
DAV:  11    -0.536805592113E+03   -0.14910E+00   -0.11670E+00  9760   0.767E+00    0.250E+00
DAV:  12    -0.536967961512E+03   -0.16237E+00   -0.43731E-01  9480   0.500E+00    0.143E+00
DAV:  13    -0.536978815999E+03   -0.10854E-01   -0.10240E-01  9848   0.259E+00    0.638E-01
DAV:  14    -0.536985263261E+03   -0.64473E-02   -0.32525E-02  9696   0.101E+00    0.510E-01
DAV:  15    -0.536988030236E+03   -0.27670E-02   -0.10952E-02  8872   0.692E-01    0.162E-01
DAV:  16    -0.536988641344E+03   -0.61111E-03   -0.35852E-03  8768   0.302E-01    0.104E-01
DAV:  17    -0.536988820017E+03   -0.17867E-03   -0.10973E-03  7420   0.193E-01    0.402E-02
DAV:  18    -0.536988875754E+03   -0.55737E-04   -0.36803E-04  6232   0.970E-02    0.197E-02
DAV:  19    -0.536988890117E+03   -0.14363E-04   -0.10939E-04  4960   0.775E-02    0.720E-03
DAV:  20    -0.536988892914E+03   -0.27969E-05   -0.35726E-05  4472   0.427E-02
   1 F= -.53698889E+03 E0= -.53698889E+03  d E =-.134486E-21  mag=    12.0003

Further known sources of error: an incomplete relaxation.
